# Ordering by a cluster expansion and Monte Carlo: BaSrV3PbO9

DFT here is VASP in r²SCAN+rVV10.

## The cells

The lattice of BaSrV3PbO9 (F1), in its primitive cell (Å, degrees and fractional coordinates), with the shared sites' fillings Sr 0.333, Ba 0.333, Pb 0.333
Pm-3m; a 3.863, b 3.863, c 3.863, α 90.0, β 90.0, γ 90.0
O 0.500 0.000 0.000
O 0.000 0.500 0.000
O 0.000 0.000 0.500
V 0.000 0.000 0.000
Sr/Ba/Pb 0.500 0.500 0.500

The last line of VASP's OSZICAR on the fine mesh, in eV for the primitive cell
O1, 30 atoms: 1 F= -.48678099E+03 E0= -.48677036E+03  d E =-.212643E-01  mag=     6.0002
O4, 30 atoms: 1 F= -.48677384E+03 E0= -.48675282E+03  d E =-.420356E-01  mag=     6.0017
O6, 15 atoms: 1 F= -.24338492E+03 E0= -.24337352E+03  d E =-.227982E-01  mag=     2.9993
O7, 15 atoms: 1 F= -.24338476E+03 E0= -.24337333E+03  d E =-.228508E-01  mag=     2.9998
F1-131, 60 atoms: 1 F= -.97352890E+03 E0= -.97349050E+03  d E =-.767873E-01  mag=    11.9926
O10, 30 atoms: 1 F= -.48674183E+03 E0= -.48672446E+03  d E =-.347316E-01  mag=     5.9996
O11, 30 atoms: 1 F= -.48674327E+03 E0= -.48672185E+03  d E =-.428464E-01  mag=     6.0004
F1-SQS, 60 atoms: 1 F= -.97347868E+03 E0= -.97343849E+03  d E =-.803779E-01  mag=    12.0007
F1-848, 60 atoms: 1 F= -.97347243E+03 E0= -.97343403E+03  d E =-.767949E-01  mag=    11.9998
O15, 30 atoms: 1 F= -.48672158E+03 E0= -.48670325E+03  d E =-.366474E-01  mag=     5.9983
O16, 15 atoms: 1 F= -.24335762E+03 E0= -.24334826E+03  d E =-.187129E-01  mag=     3.0006
O18, 15 atoms: 1 F= -.24334853E+03 E0= -.24334659E+03  d E =-.387107E-02  mag=     2.9987

Orderings in DFT, in meV per atom from the lowest. Those without an earlier name are named O with their rank
| Ordering | Atoms | Space group | Volume (Å³/atom) | Gap in r²SCAN+rVV10 (eV) | DFT | Predicted with it left out |
| --- | --- | --- | --- | --- | --- | --- |
| O1 | 30 | I422 | 11.67 | 0.000 | 0.00 | 1.36 |
| F1-79 | 60 | P4mm | 11.63 | 0.000 | 0.18 | 0.38 |
| F1-114 | 60 | P4mm | 11.62 | 0.000 | 0.42 | 1.02 |
| O4 | 30 | C2 | 11.62 | 0.000 | 0.58 | 0.16 |
| F1-1 | 30 | P4/mmm | 11.63 | 0.000 | 0.76 | 0.10 |
| O6 | 15 | P4mm | 11.63 | 0.000 | 0.78 | 0.98 |
| O7 | 15 | P4mm | 11.63 | 0.000 | 0.79 | 0.97 |
| F1-131 | 60 | P4/mmm | 11.63 | 0.000 | 0.84 | 1.48 |
| F1-491 | 60 | P4mm | 11.63 | 0.000 | 1.24 | 1.21 |
| O10 | 30 | P1 | 11.65 | 0.000 | 1.53 | 1.52 |
| O11 | 30 | P-1 | 11.63 | 0.000 | 1.62 | 0.43 |
| F1-SQS | 60 | P4mm | 11.63 | 0.000 | 1.70 | 1.46 |
| F1-848 | 60 | P4mm | 11.63 | 0.000 | 1.78 | 1.35 |
| F1-1066 | 60 | P4mm | 11.63 | 0.000 | 1.99 | 1.74 |
| O15 | 30 | P1 | 11.65 | 0.000 | 2.24 | 2.06 |
| O16 | 15 | Pm | 11.63 | 0.000 | 2.46 | 2.27 |
| F1-876 | 60 | P4mm | 11.63 | 0.000 | 2.56 | 2.55 |
| O18 | 15 | P1 | 11.75 | 0.063 | 2.57 | 3.36 |
| S878 | 30 | C2/m | 11.63 | 0.000 | 3.23 | 2.87 |

## The lowest new orderings as DFT relaxed them

O1: a 5.480, b 5.480, c 12.282, α 102.9, β 102.9, γ 90.0
O 0.927 0.249 0.674
O 0.084 0.916 0.500
O 0.916 0.747 0.674
V 0.169 0.002 0.672
Ba 0.584 0.917 0.501
O 0.414 0.758 0.674
O 0.583 0.417 0.500
O 0.425 0.260 0.674
V 0.669 0.502 0.672
Ba 0.083 0.416 0.499
O 0.242 0.586 0.326
O 0.415 0.247 0.161
O 0.253 0.084 0.326
V 0.498 0.331 0.328
Pb 0.916 0.248 0.164
O 0.087 0.420 0.000
O 0.252 0.086 0.839
O 0.085 0.915 0.000
V 0.334 0.167 1.000
Pb 0.752 0.084 0.836
O 0.751 0.073 0.326
O 0.914 0.748 0.161
O 0.740 0.575 0.326
V 0.998 0.831 0.328
Sr 0.415 0.748 0.164
O 0.580 0.913 1.000
O 0.753 0.585 0.839
O 0.582 0.418 0.000
V 0.833 0.666 0.000
Sr 0.252 0.585 0.836
Energy 0.00 meV per atom.

O4: a 5.484, b 8.674, c 8.650, α 66.3, β 71.5, γ 71.5
O 0.667 0.166 0.007
O 0.163 0.166 0.007
O 0.083 0.086 0.751
V 1.000 0.998 0.005
Pb 0.919 0.415 0.752
O 0.838 0.335 0.495
O 0.336 0.335 0.495
O 0.250 0.253 0.251
V 0.169 0.169 0.497
Sr 0.084 0.584 0.253
O 0.999 0.496 0.007
O 0.501 0.496 0.007
O 0.418 0.416 0.751
V 0.333 0.332 0.005
Ba 0.252 0.748 0.750
O 0.169 0.665 0.495
O 0.673 0.665 0.495
O 0.587 0.578 0.251
V 0.504 0.499 0.497
Pb 0.418 0.916 0.251
O 0.332 0.829 0.008
O 0.834 0.829 0.008
O 0.753 0.746 0.751
V 0.668 0.662 0.006
Ba 0.584 0.083 0.753
O 0.504 0.002 0.495
O 0.002 0.002 0.495
O 0.918 0.915 0.251
V 0.836 0.833 0.498
Sr 0.753 0.247 0.250
Energy 0.58 meV per atom.

O6: a 3.871, b 3.871, c 11.640, α 90.0, β 90.0, γ 90.0
O 0.000 0.500 0.672
O 0.500 0.500 0.499
O 0.500 0.000 0.672
V 0.500 0.500 0.671
Ba 0.000 0.000 0.499
O 0.000 0.500 0.326
O 0.500 0.500 0.165
O 0.500 0.000 0.326
V 0.500 0.500 0.328
Sr 0.000 0.000 0.165
O 0.000 0.500 0.004
O 0.500 0.500 0.839
O 0.500 0.000 0.004
V 0.500 0.500 0.003
Pb 0.000 0.000 0.836
Energy 0.78 meV per atom.

O7: a 3.871, b 3.871, c 11.639, α 90.0, β 90.0, γ 90.0
O 0.500 0.000 0.663
O 0.000 0.000 0.496
O 0.000 0.500 0.663
V 0.000 0.000 0.664
Pb 0.500 0.500 0.499
O 0.500 0.000 0.330
O 0.000 0.000 0.170
O 0.000 0.500 0.330
V 0.000 0.000 0.332
Sr 0.500 0.500 0.170
O 0.500 0.000 0.008
O 0.000 0.000 0.836
O 0.000 0.500 0.008
V 0.000 0.000 0.006
Ba 0.500 0.500 0.835
Energy 0.79 meV per atom.

O10: a 5.498, b 7.708, c 9.517, α 113.9, β 107.0, γ 90.0
O 0.156 0.413 0.828
O 0.995 0.746 0.001
O 0.331 0.585 0.173
V 0.997 0.497 0.998
Ba 0.495 0.749 0.000
O 0.160 0.916 0.829
O 0.995 0.256 0.001
O 0.324 0.087 0.169
V 0.994 0.003 0.002
Ba 0.495 0.251 1.000
O 0.833 0.088 0.171
O 0.665 0.419 0.338
O 0.001 0.251 0.500
V 0.666 0.169 0.337
Sr 0.165 0.419 0.335
O 0.499 0.250 0.499
O 0.330 0.584 0.660
O 0.659 0.411 0.826
V 0.333 0.330 0.661
Pb 0.840 0.585 0.672
O 0.831 0.586 0.174
O 0.668 0.920 0.339
O 0.998 0.750 0.499
V 0.666 0.667 0.338
Pb 0.161 0.911 0.329
O 0.503 0.751 0.500
O 0.331 0.078 0.662
O 0.670 0.919 0.833
V 0.330 0.834 0.665
Sr 0.833 0.082 0.665
Energy 1.53 meV per atom.

O11: a 5.487, b 5.481, c 13.410, α 89.9, β 90.1, γ 120.1
O 0.332 0.166 0.590
O 0.503 0.498 0.753
O 0.835 0.672 0.588
V 0.667 0.332 0.671
Pb 0.334 0.666 0.584
O 0.998 0.499 0.753
O 0.166 0.834 0.915
O 0.502 0.000 0.754
V 0.334 0.666 0.834
Sr 0.001 0.999 0.750
O 0.336 0.167 0.079
O 0.501 0.501 0.248
O 0.834 0.661 0.080
V 0.667 0.332 0.165
Pb 0.335 0.666 0.085
O 0.662 0.830 0.419
O 0.833 0.166 0.589
O 0.165 0.329 0.421
V 0.001 1.000 0.504
Ba 0.667 0.333 0.419
O 0.006 0.502 0.250
O 0.167 0.831 0.420
O 0.503 0.003 0.247
V 0.334 0.666 0.334
Ba 0.002 1.000 0.249
O 0.671 0.833 0.916
O 0.835 0.167 0.079
O 0.167 0.332 0.915
V 0.001 1.000 0.997
Sr 0.668 0.333 0.918
Energy 1.62 meV per atom.

O15: a 5.472, b 6.713, c 9.514, α 90.3, β 90.0, γ 90.0
O 0.254 0.509 0.747
O 0.498 0.838 0.663
O 0.754 0.504 0.744
V 0.500 0.670 0.832
Sr 0.500 0.506 0.501
O 0.749 0.172 0.578
O 0.000 0.503 0.499
O 0.247 0.176 0.580
V 1.000 0.339 0.663
Sr 0.001 0.166 0.335
O 0.250 0.837 0.420
O 0.501 0.168 0.337
O 0.751 0.834 0.419
V 0.502 0.004 0.500
Ba 0.500 0.830 0.168
O 0.749 0.494 0.255
O 0.999 0.831 0.172
O 0.248 0.498 0.257
V 0.001 0.665 0.335
Pb 0.999 0.494 0.998
O 0.252 0.171 0.090
O 0.502 0.500 0.001
O 0.758 0.165 0.087
V 0.499 0.332 0.172
Ba 0.500 0.171 0.834
O 0.747 0.832 0.914
O 0.001 0.174 0.834
O 0.243 0.837 0.918
V 0.000 0.999 0.002
Pb 0.001 0.837 0.667
Energy 2.24 meV per atom.

O16: a 3.846, b 5.500, c 8.702, α 108.6, β 90.0, γ 90.0
O 0.500 0.169 0.837
O 0.000 0.999 0.002
O 0.500 0.332 0.163
V 0.500 0.998 0.001
Sr 0.000 0.498 0.999
O 0.500 0.827 0.163
O 0.000 0.661 0.325
O 0.500 0.997 0.495
V 0.500 0.663 0.327
Pb 0.000 0.168 0.335
O 0.500 0.492 0.494
O 0.000 0.332 0.669
O 0.500 0.663 0.837
V 0.500 0.331 0.668
Ba 0.000 0.829 0.664
Energy 2.46 meV per atom.

O18: a 5.494, b 5.497, c 6.731, α 89.9, β 90.0, γ 119.9
O 0.995 0.504 0.506
O 0.500 0.019 0.501
O 0.501 0.516 0.509
V 0.327 0.660 0.670
Ba 0.330 0.666 0.170
O 0.320 0.158 0.160
O 0.820 0.652 0.169
O 0.827 0.165 0.165
V 0.670 0.333 0.335
Sr 0.664 0.332 0.833
O 0.679 0.836 0.836
O 0.165 0.332 0.832
O 0.176 0.834 0.828
V 0.999 0.006 0.003
Pb 0.996 0.990 0.512
Energy 2.57 meV per atom.

## Every temperature

Canonical Monte Carlo (mchammer), cooling 16 boxes of 12×12×12 cells with 1728 shared sites, for about 73 kept sweeps at each temperature. Energies are from the lowest ordering in DFT, and ± is the standard error over the boxes. Vibrations are left out. The random limit has 2.19 meV per atom (± 0.59 over refits, in its height over the lowest ordering's fitted energy), and an entropy of 0.2197 k per atom, from which the rest is integrated. Its error grows on cooling, and can take it below zero
| T (K) | Energy (meV/atom) | Heat capacity (k per shared site) | Entropy (k/atom) | Free energy (meV/atom) |
| --- | --- | --- | --- | --- |
| 40000 | 2.18 ± 0.00 | 0.000 ± 0.000 | 0.2197 | −755.18 |
| 16000 | 2.17 ± 0.00 | 0.000 ± 0.000 | 0.2197 | −300.77 |
| 9000 | 2.17 ± 0.00 | 0.000 ± 0.000 | 0.2197 | −168.23 |
| 6000 | 2.16 ± 0.00 | 0.000 ± 0.000 | 0.2197 | −111.43 |
| 4000 | 2.15 ± 0.00 | 0.001 ± 0.000 | 0.2197 | −73.57 |
| 3000 | 2.14 ± 0.00 | 0.001 ± 0.000 | 0.2196 | −54.64 |
| 2400 | 2.13 ± 0.00 | 0.001 ± 0.000 | 0.2196 | −43.29 |
| 2000 | 2.11 ± 0.00 | 0.002 ± 0.000 | 0.2195 | −35.72 |
| 1700 | 2.10 ± 0.00 | 0.003 ± 0.000 | 0.2194 | −30.05 |
| 1450 | 2.09 ± 0.00 | 0.003 ± 0.000 | 0.2194 | −25.32 |
| 1200 | 2.07 ± 0.00 | 0.006 ± 0.000 | 0.2192 | −20.60 |
| 1050 | 2.05 ± 0.00 | 0.007 ± 0.000 | 0.2190 | −17.76 |
| 900 | 2.03 ± 0.00 | 0.010 ± 0.000 | 0.2187 | −14.93 |
| 780 | 2.00 ± 0.00 | 0.013 ± 0.001 | 0.2184 | −12.67 |
| 680 | 1.98 ± 0.00 | 0.020 ± 0.001 | 0.2179 | −10.79 |
| 600 | 1.95 ± 0.00 | 0.025 ± 0.001 | 0.2174 | −9.29 |
| 520 | 1.91 ± 0.00 | 0.031 ± 0.002 | 0.2166 | −7.80 |
| 450 | 1.86 ± 0.00 | 0.046 ± 0.002 | 0.2154 | −6.49 |
| 390 | 1.80 ± 0.00 | 0.062 ± 0.003 | 0.2137 | −5.39 |
| 340 | 1.73 ± 0.00 | 0.090 ± 0.005 | 0.2115 | −4.47 |
| 300 | 1.65 ± 0.00 | 0.126 ± 0.005 | 0.2087 | −3.74 |
| 260 | 1.53 ± 0.00 | 0.240 ± 0.009 | 0.2036 | −3.03 |
| 249 | 1.48 ± 0.00 | 0.278 ± 0.011 | 0.2015 | −2.84 |
| 239 | 1.42 ± 0.00 | 0.376 ± 0.013 | 0.1985 | −2.67 |
| 230 | 1.35 ± 0.00 | 0.519 ± 0.019 | 0.1952 | −2.52 |
| 225 | 1.30 ± 0.00 | 0.590 ± 0.019 | 0.1926 | −2.43 |
| 220 | 1.24 ± 0.00 | 0.747 ± 0.038 | 0.1894 | −2.35 |
| 210 | 1.10 ± 0.01 | 0.922 ± 0.051 | 0.1821 | −2.19 |
| 201 | 0.96 ± 0.01 | 1.153 ± 0.068 | 0.1738 | −2.05 |
| 195 | 0.77 ± 0.01 | 1.325 ± 0.065 | 0.1630 | −1.96 |
| 191 | 0.69 ± 0.01 | 1.154 ± 0.080 | 0.1581 | −1.91 |
| 182 | 0.52 ± 0.00 | 0.765 ± 0.040 | 0.1474 | −1.79 |
| 170 | 0.36 ± 0.00 | 0.704 ± 0.027 | 0.1365 | −1.64 |
| 163 | 0.27 ± 0.00 | 0.593 ± 0.026 | 0.1306 | −1.56 |
| 153 | 0.17 ± 0.00 | 0.515 ± 0.018 | 0.1229 | −1.45 |
| 145 | 0.10 ± 0.00 | 0.491 ± 0.025 | 0.1174 | −1.37 |
| 125 | −0.07 ± 0.00 | 0.385 ± 0.026 | 0.1032 | −1.18 |
| 105 | −0.28 ± 0.01 | 0.625 ± 0.076 | 0.0815 | −1.02 |
| 90 | −0.44 ± 0.00 | 0.291 ± 0.037 | 0.0627 | −0.93 |
| 75 | −0.53 ± 0.00 | 0.215 ± 0.031 | 0.0492 | −0.85 |
| 62 | −0.60 ± 0.00 | 0.159 ± 0.033 | 0.0384 | −0.80 |
| 50 | −0.64 ± 0.00 | 0.122 ± 0.015 | 0.0296 | −0.77 |
| 40 | −0.67 ± 0.00 | 0.101 ± 0.016 | 0.0220 | −0.74 |

Order of Sr/Ba/Pb in those boxes. α is the Warren–Cowley parameter of a shell, with its number of neighbours: negative where unlike neighbours are commoner than by chance. The strongest wave's share of the occupations' variance, and the correlation beyond a quarter of the box along each axis (a root mean square), are near 0 without long-range order
| T (K) | α at 3.86 Å (6) | α at 5.46 Å (12) | α at 6.69 Å (8) | α at 7.73 Å (6) | α at 8.64 Å (24) | Strongest wave | Far along a | Far along b | Far along c |
| --- | --- | --- | --- | --- | --- | --- | --- | --- | --- |
| 40000 | 0.000 | 0.000 | 0.000 | −0.001 | 0.000 | 0.006 | 0.02 | 0.02 | 0.02 |
| 16000 | 0.000 | 0.000 | −0.001 | 0.000 | −0.001 | 0.006 | 0.02 | 0.02 | 0.02 |
| 9000 | 0.000 | −0.001 | −0.002 | 0.001 | −0.001 | 0.006 | 0.02 | 0.02 | 0.02 |
| 6000 | 0.001 | −0.001 | −0.002 | −0.001 | −0.001 | 0.006 | 0.02 | 0.02 | 0.02 |
| 4000 | 0.000 | 0.001 | −0.002 | 0.001 | −0.001 | 0.006 | 0.02 | 0.02 | 0.02 |
| 3000 | 0.001 | 0.000 | −0.003 | 0.003 | 0.000 | 0.006 | 0.02 | 0.02 | 0.02 |
| 2400 | 0.001 | −0.002 | −0.004 | 0.004 | 0.000 | 0.006 | 0.02 | 0.02 | 0.02 |
| 2000 | 0.001 | −0.002 | −0.006 | 0.003 | −0.001 | 0.006 | 0.02 | 0.02 | 0.02 |
| 1700 | 0.002 | −0.001 | −0.006 | 0.004 | 0.000 | 0.006 | 0.02 | 0.02 | 0.02 |
| 1450 | 0.003 | −0.001 | −0.006 | 0.007 | −0.001 | 0.006 | 0.02 | 0.02 | 0.02 |
| 1200 | 0.002 | −0.001 | −0.009 | 0.008 | −0.001 | 0.006 | 0.02 | 0.02 | 0.02 |
| 1050 | 0.003 | −0.001 | −0.009 | 0.010 | −0.001 | 0.006 | 0.02 | 0.02 | 0.02 |
| 900 | 0.005 | −0.001 | −0.012 | 0.012 | 0.000 | 0.006 | 0.02 | 0.02 | 0.02 |
| 780 | 0.006 | 0.000 | −0.012 | 0.015 | −0.001 | 0.006 | 0.02 | 0.02 | 0.02 |
| 680 | 0.006 | −0.001 | −0.016 | 0.017 | −0.001 | 0.006 | 0.02 | 0.02 | 0.02 |
| 600 | 0.006 | −0.001 | −0.020 | 0.020 | −0.001 | 0.006 | 0.02 | 0.02 | 0.02 |
| 520 | 0.006 | 0.000 | −0.022 | 0.023 | 0.000 | 0.006 | 0.02 | 0.02 | 0.02 |
| 450 | 0.007 | 0.000 | −0.028 | 0.030 | 0.000 | 0.006 | 0.02 | 0.02 | 0.02 |
| 390 | 0.008 | 0.001 | −0.034 | 0.039 | 0.001 | 0.007 | 0.02 | 0.02 | 0.02 |
| 340 | 0.008 | 0.001 | −0.043 | 0.047 | 0.000 | 0.007 | 0.02 | 0.02 | 0.02 |
| 300 | 0.008 | 0.002 | −0.054 | 0.060 | 0.001 | 0.008 | 0.02 | 0.02 | 0.02 |
| 260 | 0.007 | 0.003 | −0.072 | 0.081 | 0.002 | 0.011 | 0.02 | 0.02 | 0.02 |
| 249 | 0.006 | 0.004 | −0.080 | 0.089 | 0.002 | 0.013 | 0.02 | 0.02 | 0.02 |
| 239 | 0.006 | 0.002 | −0.092 | 0.104 | 0.004 | 0.017 | 0.03 | 0.03 | 0.03 |
| 230 | 0.006 | 0.001 | −0.104 | 0.118 | 0.006 | 0.024 | 0.04 | 0.04 | 0.04 |
| 225 | 0.007 | −0.001 | −0.113 | 0.129 | 0.007 | 0.032 | 0.05 | 0.05 | 0.04 |
| 220 | 0.006 | −0.002 | −0.124 | 0.145 | 0.009 | 0.042 | 0.06 | 0.06 | 0.06 |
| 210 | 0.004 | −0.003 | −0.150 | 0.180 | 0.011 | 0.061 | 0.08 | 0.08 | 0.08 |
| 201 | −0.002 | −0.001 | −0.178 | 0.219 | 0.007 | 0.080 | 0.11 | 0.11 | 0.11 |
| 195 | −0.022 | 0.018 | −0.212 | 0.274 | −0.018 | 0.076 | 0.15 | 0.15 | 0.15 |
| 191 | −0.031 | 0.027 | −0.227 | 0.297 | −0.029 | 0.081 | 0.17 | 0.17 | 0.17 |
| 182 | −0.050 | 0.045 | −0.258 | 0.348 | −0.053 | 0.098 | 0.21 | 0.21 | 0.21 |
| 170 | −0.068 | 0.066 | −0.288 | 0.396 | −0.076 | 0.125 | 0.25 | 0.25 | 0.25 |
| 163 | −0.079 | 0.078 | −0.305 | 0.422 | −0.090 | 0.141 | 0.27 | 0.27 | 0.27 |
| 153 | −0.091 | 0.094 | −0.323 | 0.453 | −0.107 | 0.161 | 0.29 | 0.29 | 0.29 |
| 145 | −0.100 | 0.107 | −0.336 | 0.476 | −0.118 | 0.174 | 0.31 | 0.31 | 0.31 |
| 125 | −0.111 | 0.143 | −0.357 | 0.529 | −0.139 | 0.204 | 0.34 | 0.34 | 0.35 |
| 105 | −0.093 | 0.212 | −0.338 | 0.611 | −0.130 | 0.226 | 0.38 | 0.38 | 0.37 |
| 90 | −0.070 | 0.269 | −0.313 | 0.674 | −0.113 | 0.237 | 0.38 | 0.42 | 0.40 |
| 75 | −0.053 | 0.306 | −0.296 | 0.714 | −0.100 | 0.244 | 0.39 | 0.44 | 0.41 |
| 62 | −0.042 | 0.329 | −0.286 | 0.744 | −0.091 | 0.247 | 0.39 | 0.46 | 0.43 |
| 50 | −0.033 | 0.344 | −0.280 | 0.765 | −0.082 | 0.249 | 0.40 | 0.47 | 0.43 |
| 40 | −0.026 | 0.353 | −0.275 | 0.783 | −0.078 | 0.250 | 0.40 | 0.48 | 0.45 |

The three sizes side by side, as 6×6×6 / 6×12×12 / 12×12×12 cells, with about 2667 / 256 / 73 kept sweeps at each temperature. A larger box whose energy stays above a smaller one's may have fallen out of equilibrium, and its entropy is then too high
| T (K) | Energy (meV/atom) | Heat capacity (k per shared site) | Strongest wave of Sr/Ba/Pb |
| --- | --- | --- | --- |
| 40000 | 2.18 / 2.18 / 2.18 | 0.00 / 0.00 / 0.00 | 0.03 / 0.01 / 0.01 |
| 16000 | 2.17 / 2.17 / 2.17 | 0.00 / 0.00 / 0.00 | 0.03 / 0.01 / 0.01 |
| 9000 | 2.17 / 2.17 / 2.17 | 0.00 / 0.00 / 0.00 | 0.03 / 0.01 / 0.01 |
| 6000 | 2.16 / 2.16 / 2.16 | 0.00 / 0.00 / 0.00 | 0.03 / 0.01 / 0.01 |
| 4000 | 2.15 / 2.15 / 2.15 | 0.00 / 0.00 / 0.00 | 0.03 / 0.01 / 0.01 |
| 3000 | 2.14 / 2.14 / 2.14 | 0.00 / 0.00 / 0.00 | 0.03 / 0.01 / 0.01 |
| 2400 | 2.12 / 2.13 / 2.13 | 0.00 / 0.00 / 0.00 | 0.03 / 0.01 / 0.01 |
| 2000 | 2.11 / 2.12 / 2.11 | 0.00 / 0.00 / 0.00 | 0.03 / 0.01 / 0.01 |
| 1700 | 2.10 / 2.10 / 2.10 | 0.00 / 0.00 / 0.00 | 0.03 / 0.01 / 0.01 |
| 1450 | 2.09 / 2.09 / 2.09 | 0.00 / 0.00 / 0.00 | 0.03 / 0.01 / 0.01 |
| 1200 | 2.07 / 2.07 / 2.07 | 0.01 / 0.01 / 0.01 | 0.03 / 0.01 / 0.01 |
| 1050 | 2.05 / 2.05 / 2.05 | 0.01 / 0.01 / 0.01 | 0.03 / 0.01 / 0.01 |
| 900 | 2.03 / 2.03 / 2.03 | 0.01 / 0.01 / 0.01 | 0.03 / 0.01 / 0.01 |
| 780 | 2.00 / 2.00 / 2.00 | 0.01 / 0.01 / 0.01 | 0.03 / 0.01 / 0.01 |
| 680 | 1.97 / 1.97 / 1.98 | 0.02 / 0.02 / 0.02 | 0.03 / 0.01 / 0.01 |
| 600 | 1.94 / 1.95 / 1.95 | 0.03 / 0.02 / 0.02 | 0.03 / 0.01 / 0.01 |
| 520 | 1.90 / 1.90 / 1.91 | 0.04 / 0.03 / 0.03 | 0.04 / 0.01 / 0.01 |
| 450 | 1.85 / 1.85 / 1.86 | 0.05 / 0.05 / 0.05 | 0.04 / 0.01 / 0.01 |
| 390 | 1.79 / 1.79 / 1.80 | 0.07 / 0.07 / 0.06 | 0.04 / 0.01 / 0.01 |
| 340 | 1.71 / 1.72 / 1.73 | 0.11 / 0.10 / 0.09 | 0.04 / 0.01 / 0.01 |
| 300 | 1.61 / 1.64 / 1.65 | 0.17 / 0.14 / 0.13 | 0.04 / 0.01 / 0.01 |
| 260 | 1.45 / 1.50 / 1.53 | 0.33 / 0.26 / 0.24 | 0.05 / 0.02 / 0.01 |
| 249 | 1.38 / 1.45 / 1.48 | 0.40 / 0.33 / 0.28 | 0.06 / 0.02 / 0.01 |
| 239 | 1.30 / 1.39 / 1.42 | 0.47 / 0.42 / 0.38 | 0.07 / 0.03 / 0.02 |
| 230 | 1.22 / 1.31 / 1.35 | 0.55 / 0.52 / 0.52 | 0.08 / 0.04 / 0.02 |
| 225 | 1.17 / 1.26 / 1.30 | 0.59 / 0.59 / 0.59 | 0.08 / 0.04 / 0.03 |
| 220 | 1.11 / 1.21 / 1.24 | 0.64 / 0.67 / 0.75 | 0.09 / 0.05 / 0.04 |
| 210 | 0.99 / 1.08 / 1.10 | 0.71 / 0.85 / 0.92 | 0.11 / 0.07 / 0.06 |
| 201 | 0.87 / 0.93 / 0.96 | 0.84 / 0.99 / 1.15 | 0.12 / 0.08 / 0.08 |
| 195 | 0.79 / 0.81 / 0.77 | 0.89 / 1.27 / 1.32 | 0.12 / 0.09 / 0.08 |
| 191 | 0.72 / 0.73 / 0.69 | 0.91 / 1.21 / 1.15 | 0.13 / 0.09 / 0.08 |
| 182 | 0.56 / 0.54 / 0.52 | 0.89 / 1.04 / 0.77 | 0.14 / 0.10 / 0.10 |
| 170 | 0.39 / 0.36 / 0.36 | 0.77 / 0.77 / 0.70 | 0.15 / 0.12 / 0.13 |
| 163 | 0.30 / 0.27 / 0.27 | 0.68 / 0.69 / 0.59 | 0.15 / 0.14 / 0.14 |
| 153 | 0.18 / 0.17 / 0.17 | 0.57 / 0.59 / 0.52 | 0.17 / 0.16 / 0.16 |
| 145 | 0.12 / 0.10 / 0.10 | 0.50 / 0.51 / 0.49 | 0.18 / 0.17 / 0.17 |
| 125 | −0.03 / −0.07 / −0.07 | 0.37 / 0.53 / 0.38 | 0.20 / 0.20 / 0.20 |
| 105 | −0.15 / −0.33 / −0.28 | 0.32 / 0.54 / 0.63 | 0.22 / 0.22 / 0.23 |
| 90 | −0.24 / −0.45 / −0.44 | 0.30 / 0.39 / 0.29 | 0.24 / 0.24 / 0.24 |
| 75 | −0.32 / −0.56 / −0.53 | 0.36 / 0.26 / 0.21 | 0.25 / 0.24 / 0.24 |
| 62 | −0.40 / −0.61 / −0.60 | 0.36 / 0.17 / 0.16 | 0.25 / 0.25 / 0.25 |
| 50 | −0.48 / −0.66 / −0.64 | 0.44 / 0.13 / 0.12 | 0.26 / 0.25 / 0.25 |
| 40 | −0.57 / −0.69 / −0.67 | 0.36 / 0.08 / 0.10 | 0.27 / 0.25 / 0.25 |
